# Carrier masses: Ta4Se3O19, polymorph S10

The nominal charges in Ta4Se3O19 are Ta +5, Se +6 and O -2.

Band edges (VASP, r²SCAN without spin–orbit coupling; interpolated by BoltzTraP2)
| State | Share that it stands for at 300 K | k-points | Valence top (eV) | Conduction bottom (eV) | Gap (eV) | Fit's miss at held-out points (meV) |
| --- | --- | --- | --- | --- | --- | --- |
| S10 | 1.00 | 52 | 2.033 | 5.020 | 2.987 | 1.7 |

Spins
No Hubbard term is added. The moments were started opposed, as in the lowest of the calculated orders, and the cell ended with 0.0 μB. That state is kept at every temperature.

Effective masses at 300 K and a net doping of 10¹⁷ per cm³, in mₑ (BoltzTraP2; the conductivity mass is the harmonic mean of three perpendicular axes; k and [u v w], a lattice direction within 8°, refer to the cell that was run, which may be oblique and unlike the conventional one, and directions in round brackets are Cartesian in its frame; ± is the largest change with a tenth of the k-points left out)
| State | Carriers | Edge at k | Valleys there, with spin | Band's width (eV) | Conductivity mass | Lightest | Heaviest | Density-of-states mass |
| --- | --- | --- | --- | --- | --- | --- | --- | --- |
| S10 | holes | (0.5, 0, 0) | 1 | 0.01 | over 30 | over 30 along [0 1 −1] | over 30 along [−1 1 1] | flat |
| S10 | electrons | (0.5, 0.5, 0) | 1 | 0.02 | over 30 | over 30 along [1 0 0] | over 30 along [0 1 1] | flat |

The undoped crystal, with the gap for atoms at rest as these bands have it
| State | T (K) | Gap (eV) | N_c (per cm³) | N_v (per cm³) | Carriers of each kind (per cm³) |
| --- | --- | --- | --- | --- | --- |
| S10 | 300 | 2.99 | 1.2×10²¹ | 1.0×10²¹ | 8.8×10⁻⁵ |
| S10 | 600 | 2.99 | 1.7×10²¹ | 1.3×10²¹ | 4.3×10⁸ |
| S10 | 900 | 2.99 | 2.2×10²¹ | 1.6×10²¹ | 8.3×10¹² |

No mobility from the Boltzmann equation
For holes and electrons: Moments that heat has disordered would scatter the carriers and change their bands, which this calculation leaves out.

Wall time and hardware
VASP, r²SCAN, the density and the bands at 52 k-points, with their fit; 52 atoms; 9567 s on 16 CPUs (AMD EPYC)
BoltzTraP2, four fits of the bands with their transport sums; 52 atoms; 16 s on 4 CPUs (AMD EPYC)
BoltzTraP2, one fit with the sums for the Hall factor; 52 atoms; 17 s on 16 CPUs (AMD EPYC)
